# A search for the voltage window for S13: Ba4Ti3Si3

Its self-consistent runs, the preliminary ones and those for corrections included. Energies and band edges depend on the cutoff and k-points, and different programs and functionals share no zero
| Program | Functional | Cutoff (eV) | Cell | Å³/atom | k-points | Energy (eV) | Pressure (GPa) | Largest force (eV/Å) |
| --- | --- | --- | --- | --- | --- | --- | --- | --- |
| VASP | r2scan+rvv10 (spin) | 500 | Ba8Si4 | 38.912 | 6 | −259.13269 |  | 0.0462 |
| VASP | r2scan+rvv10 | 600 | Ba8Si4 | 37.783 | 6 | −259.18493 | 0.032 | 0.0143 |
| VASP | r2scan+rvv10 | 600 | Ba8Si4 | 37.783 | 16 | −259.22692 | 0.014 | 0.0170 |
| VASP | r2scan+rvv10 (spin) | 500 | Ti10Si6 | 15.362 | 9 | −214.09353 |  | 0.0732 |
| VASP | r2scan+rvv10 (spin) | 600 | Ti10Si6 | 15.239 | 9 | −214.31697 | 0.028 | 0.0007 |
| VASP | r2scan+rvv10 (spin) | 600 | Ti10Si6 | 15.239 | 9 | −214.31675 | −0.006 | 0.0008 |
| VASP | r2scan+rvv10 (spin) | 500 | Ti10Si6 | 15.239 | 20 | −214.13847 |  | 0.0245 |
| VASP | r2scan+rvv10 | 500 | Ti10Si6 | 15.239 | 20 | −214.13689 |  | 0.0221 |
| VASP | r2scan+rvv10 | 600 | Ti10Si6 | 15.239 | 30 | −214.30280 | 0.063 | 0.0142 |
| VASP | r2scan+rvv10 (spin) | 500 | Ba2Li4Si2 | 24.693 | 10 | −91.08903 |  | 0.0578 |
| VASP | r2scan+rvv10 | 600 | Ba2Li4Si2 | 24.436 | 16 | −91.10309 | 0.071 | 0.0117 |
| VASP | r2scan+rvv10 | 600 | Ba2Li4Si2 | 24.436 | 54 | −91.09608 | 0.027 | 0.0129 |
| VASP | r2scan+rvv10 (spin) | 500 | Li8Ba12 | 46.800 | 4 | −360.50447 |  | 0.0982 |
| VASP | r2scan+rvv10 | 600 | Li8Ba12 | 47.418 | 6 | −360.42076 | −0.000 | 0.0052 |
| VASP | r2scan+rvv10 | 600 | Li8Ba12 | 47.418 | 12 | −360.47469 | −0.045 | 0.0066 |
